# More states and competing phases in DFT: K7Na7Tl7Ag7Hg8O18

DFT here is VASP in r²SCAN+rVV10.

S2, as DFT relaxed it:
P1; a 8.844, b 10.923, c 11.400, α 72.3, β 80.2, γ 81.0
K 0.364 0.716 0.291
K 0.201 0.550 0.160
K 0.337 0.123 0.655
K 0.276 0.152 0.014
K 0.733 0.140 0.498
K 0.108 0.046 0.315
K 0.873 0.704 0.035
Na 0.752 0.093 0.153
Na 0.929 0.148 0.882
Na 0.210 0.290 0.387
Na 0.566 0.935 0.069
Na 0.751 0.945 0.839
Na 0.181 0.677 0.842
Na 0.276 0.443 0.615
Tl 0.454 0.284 0.165
Tl 0.941 0.305 0.602
Tl 0.512 0.400 0.406
Tl 0.951 0.361 0.152
Tl 0.371 0.853 0.919
Tl 0.483 0.996 0.384
Tl 0.585 0.232 0.794
Ag 0.804 0.485 0.326
Ag 0.612 0.494 0.147
Ag 0.493 0.492 0.775
Ag 0.375 0.790 0.560
Ag 0.817 0.525 0.704
Ag 0.692 0.357 0.951
Ag 0.018 0.548 0.467
Hg 0.038 0.923 0.074
Hg 0.034 0.977 0.651
Hg 0.648 0.628 0.886
Hg 0.662 0.827 0.641
Hg 0.849 0.812 0.326
Hg 0.036 0.705 0.611
Hg 0.635 0.606 0.507
Hg 0.072 0.407 0.857
O 0.248 0.899 0.121
O 0.111 0.282 0.752
O 0.571 0.720 0.040
O 0.501 0.308 0.608
O 0.906 0.245 0.034
O 0.495 0.033 0.869
O 0.058 0.515 0.975
O 0.078 0.141 0.519
O 0.467 0.204 0.382
O 0.945 0.658 0.266
O 0.768 0.980 0.362
O 0.977 0.815 0.778
O 0.197 0.278 0.194
O 0.307 0.615 0.683
O 0.493 0.072 0.182
O 0.266 0.485 0.398
O 0.829 0.957 0.022
O 0.816 0.143 0.720
K has 2 to 5 O at 2.55–3.13 Å (uncounted ones from 3.11); Na has 3 or 4 O at 2.19–2.47 Å; Tl has 3 O at 2.19–2.53 Å; Ag has 0 to 2 O at 2.11–2.39 Å; Hg has 0 to 2 O at 1.98–3.38 Å (uncounted ones from 2.62); Tl–Ag contacts of 2.69–2.75 Å; Ag–Hg contacts of 2.76–2.77 Å.

The relaxation of S2 on the coarser k-mesh, printed by the script:
step    energy/eV  volume/Å³  force/(eV/Å)  pressure/GPa  cycles
   1  -1117.32911   1026.774        0.2727          0.58      10
   2  -1117.27815   1047.437        0.2551        -0.133      13
   3  -1117.40576   1026.668        0.0841         0.048      13
   4  -1117.40703   1027.317        0.0733        -0.005      13
   5   -1117.4106    1027.34        0.0444         0.043      14
   6  -1117.41033   1027.412        0.0616         0.065      13
   7  -1117.41179   1027.341        0.0193         0.056      15

VASP's OSZICAR for S2, on the final 3×3×2 k-mesh:
       N       E                     dE             d eps       ncg     rms          rms(c)
DAV:   1    -0.111764987623E+04   -0.11176E+04   -0.11749E+01  9890   0.171E+01    0.464E+00
DAV:   2    -0.111743569878E+04    0.21418E+00   -0.14143E+00 12410   0.739E+00    0.227E+00
DAV:   3    -0.111742720943E+04    0.84893E-02   -0.20598E-01 12810   0.241E+00    0.125E+00
DAV:   4    -0.111742390745E+04    0.33020E-02   -0.33131E-02 11660   0.104E+00    0.525E-01
DAV:   5    -0.111742288941E+04    0.10180E-02   -0.65121E-03 12080   0.402E-01    0.192E-01
DAV:   6    -0.111742281260E+04    0.76812E-04   -0.14350E-03 12580   0.178E-01    0.149E-01
DAV:   7    -0.111742276340E+04    0.49202E-04   -0.18337E-04 10490   0.705E-02    0.906E-02
DAV:   8    -0.111742266307E+04    0.10033E-03   -0.63954E-05  7060   0.441E-02    0.132E-02
DAV:   9    -0.111742265729E+04    0.57736E-05   -0.24388E-05  5070   0.333E-02
   1 F= -.11174227E+04 E0= -.11174227E+04  d E =-.857262E-20

S3, as DFT relaxed it:
P1; a 8.822, b 10.887, c 11.516, α 71.2, β 80.7, γ 81.3
K 0.280 0.718 0.343
K 0.195 0.555 0.167
K 0.341 0.126 0.654
K 0.290 0.133 0.015
K 0.728 0.158 0.495
K 0.570 0.867 0.134
K 0.082 0.057 0.323
Na 0.754 0.091 0.147
Na 0.934 0.139 0.894
Na 0.204 0.285 0.387
Na 0.419 0.848 0.935
Na 0.740 0.940 0.858
Na 0.888 0.710 0.021
Na 0.274 0.439 0.619
Tl 0.447 0.293 0.159
Tl 0.951 0.293 0.615
Tl 0.498 0.415 0.392
Tl 0.944 0.367 0.150
Tl 0.478 0.005 0.383
Tl 0.210 0.694 0.856
Tl 0.583 0.234 0.789
Ag 0.779 0.512 0.298
Ag 0.593 0.514 0.119
Ag 0.492 0.497 0.775
Ag 0.380 0.794 0.565
Ag 0.814 0.504 0.692
Ag 0.689 0.357 0.945
Ag 0.991 0.534 0.460
Hg 0.064 0.896 0.075
Hg 0.020 0.969 0.660
Hg 0.710 0.629 0.856
Hg 0.662 0.848 0.633
Hg 0.847 0.819 0.326
Hg 0.016 0.708 0.599
Hg 0.625 0.607 0.501
Hg 0.067 0.408 0.860
O 0.276 0.857 0.120
O 0.119 0.275 0.763
O 0.637 0.716 0.000
O 0.510 0.322 0.594
O 0.900 0.250 0.034
O 0.492 0.047 0.851
O 0.045 0.530 0.966
O 0.073 0.135 0.527
O 0.463 0.213 0.378
O 0.938 0.668 0.260
O 0.769 0.988 0.360
O 0.967 0.804 0.790
O 0.190 0.280 0.192
O 0.290 0.619 0.687
O 0.493 0.081 0.182
O 0.246 0.477 0.408
O 0.850 0.939 0.032
O 0.821 0.135 0.730
K has 2 to 5 O at 2.53–3.09 Å; Na has 3 to 5 O at 2.21–2.66 Å (uncounted ones from 2.73); Tl has 3 O at 2.16–2.52 Å; Ag has 0 to 2 O at 2.15–2.37 Å; Hg has 0 to 2 O at 1.97–3.37 Å (uncounted ones from 2.56); Ag–Ag contacts of 2.75 Å; Tl–Ag contacts of 2.70–2.71 Å; Ag–Hg contacts of 2.64 Å.

The relaxation of S3 on the coarser k-mesh, printed by the script:
step    energy/eV  volume/Å³  force/(eV/Å)  pressure/GPa  cycles
   1  -1117.24044   1028.177        0.2839         0.572      11
   2  -1117.19363   1007.743         0.298         1.352      14
   3  -1117.32074   1027.721        0.0637             0      13
   4  -1117.32525    1027.81        0.0451        -0.021      13
   5  -1117.32947   1027.461        0.0178         0.007      15

VASP's OSZICAR for S3, on the final 3×3×2 k-mesh:
       N       E                     dE             d eps       ncg     rms          rms(c)
DAV:   1    -0.111756825021E+04   -0.11176E+04   -0.11655E+01  9900   0.175E+01    0.491E+00
DAV:   2    -0.111734707572E+04    0.22117E+00   -0.13306E+00 12100   0.763E+00    0.230E+00
DAV:   3    -0.111734141626E+04    0.56595E-02   -0.22724E-01 12820   0.250E+00    0.134E+00
DAV:   4    -0.111733792608E+04    0.34902E-02   -0.34718E-02 11680   0.946E-01    0.569E-01
DAV:   5    -0.111733670428E+04    0.12218E-02   -0.61453E-03 12890   0.361E-01    0.228E-01
DAV:   6    -0.111733662861E+04    0.75669E-04   -0.10395E-03 11100   0.188E-01    0.151E-01
DAV:   7    -0.111733649206E+04    0.13655E-03   -0.32046E-04 11230   0.758E-02    0.424E-02
DAV:   8    -0.111733646735E+04    0.24712E-04   -0.32078E-05  5990   0.492E-02    0.133E-02
DAV:   9    -0.111733645594E+04    0.11413E-04   -0.19581E-05  4940   0.233E-02
   1 F= -.11173365E+04 E0= -.11173365E+04  d E =-.178521E-11

S4, as DFT relaxed it:
P1; a 8.816, b 10.970, c 11.434, α 70.9, β 81.7, γ 82.1
K 0.206 0.568 0.158
K 0.339 0.126 0.651
K 0.290 0.130 0.023
K 0.726 0.158 0.496
K 0.565 0.872 0.134
K 0.079 0.051 0.335
K 0.896 0.703 0.026
Na 0.267 0.704 0.346
Na 0.758 0.095 0.151
Na 0.937 0.140 0.898
Na 0.203 0.292 0.385
Na 0.742 0.940 0.860
Na 0.181 0.677 0.827
Na 0.277 0.439 0.615
Tl 0.446 0.298 0.158
Tl 0.949 0.295 0.619
Tl 0.503 0.416 0.393
Tl 0.956 0.366 0.151
Tl 0.383 0.847 0.908
Tl 0.473 0.011 0.377
Tl 0.583 0.232 0.793
Ag 0.792 0.501 0.303
Ag 0.596 0.515 0.120
Ag 0.494 0.495 0.769
Ag 0.375 0.796 0.549
Ag 0.822 0.512 0.689
Ag 0.693 0.361 0.944
Ag 0.002 0.533 0.462
Hg 0.063 0.899 0.095
Hg 0.019 0.974 0.659
Hg 0.691 0.632 0.851
Hg 0.660 0.848 0.625
Hg 0.843 0.819 0.334
Hg 0.032 0.713 0.591
Hg 0.625 0.615 0.494
Hg 0.086 0.399 0.863
O 0.272 0.845 0.149
O 0.125 0.271 0.765
O 0.610 0.724 0.993
O 0.508 0.318 0.598
O 0.900 0.254 0.035
O 0.490 0.034 0.865
O 0.071 0.514 0.973
O 0.071 0.143 0.531
O 0.461 0.215 0.379
O 0.939 0.669 0.270
O 0.766 0.987 0.366
O 0.962 0.809 0.783
O 0.194 0.267 0.196
O 0.308 0.618 0.670
O 0.501 0.090 0.175
O 0.254 0.489 0.398
O 0.855 0.950 0.037
O 0.815 0.138 0.733
K has 3 to 5 O at 2.56–3.21 Å (uncounted ones from 3.12); Na has 2 to 5 O at 2.21–2.67 Å; Tl has 2 or 3 O at 2.17–2.55 Å; Ag has 0 to 2 O at 2.10–2.32 Å; Hg has 0 to 2 O at 1.98–3.33 Å (uncounted ones from 2.61); Tl–Ag contacts of 2.68–2.69 Å; Ag–Hg contacts of 2.65 Å.

The relaxation of S4 on the coarser k-mesh, printed by the script:
step    energy/eV  volume/Å³  force/(eV/Å)  pressure/GPa  cycles
   1  -1117.18997   1028.814        0.2753         0.555      10
   2  -1117.14169   1008.365        0.2881         1.361      15
   3  -1117.26949   1027.979        0.0923         0.184      12
   4  -1117.28491   1028.192        0.1677         0.004      14
   5  -1117.28957   1028.665        0.1216        -0.047      13
   6  -1117.28766   1028.434        0.2263        -0.056      13
   7   -1117.2908   1028.972        0.1489          0.01      13
   8  -1117.29193   1029.115         0.135         0.044      13
   9  -1117.29461   1029.178        0.0555         0.002      13
  10  -1117.29475   1029.361        0.0283         0.015      15

VASP's OSZICAR for S4, on the final 3×3×2 k-mesh:
       N       E                     dE             d eps       ncg     rms          rms(c)
DAV:   1    -0.111759738613E+04   -0.11176E+04   -0.11643E+01 10110   0.171E+01    0.512E+00
DAV:   2    -0.111730668102E+04    0.29071E+00   -0.15498E+00 12320   0.820E+00    0.232E+00
DAV:   3    -0.111730580592E+04    0.87511E-03   -0.25327E-01 12720   0.254E+00    0.140E+00
DAV:   4    -0.111730208691E+04    0.37190E-02   -0.39958E-02 12170   0.105E+00    0.586E-01
DAV:   5    -0.111730065490E+04    0.14320E-02   -0.70178E-03 12570   0.430E-01    0.216E-01
DAV:   6    -0.111730061918E+04    0.35720E-04   -0.15039E-03 11430   0.198E-01    0.170E-01
DAV:   7    -0.111730057763E+04    0.41555E-04   -0.24992E-04 11340   0.734E-02    0.940E-02
DAV:   8    -0.111730047283E+04    0.10480E-03   -0.82812E-05  7690   0.490E-02    0.147E-02
DAV:   9    -0.111730047152E+04    0.13027E-05   -0.20238E-05  4930   0.327E-02
   1 F= -.11173005E+04 E0= -.11173005E+04  d E =-.436875E-19

S32, as DFT relaxed it:
P1; a 8.832, b 10.791, c 11.678, α 73.7, β 79.1, γ 80.0
K 0.187 0.564 0.181
K 0.321 0.143 0.638
K 0.299 0.099 0.047
K 0.731 0.163 0.498
K 0.568 0.828 0.174
K 0.105 0.024 0.345
K 0.903 0.683 0.004
Na 0.250 0.691 0.390
Na 0.777 0.084 0.148
Na 0.962 0.122 0.891
Na 0.181 0.285 0.394
Na 0.744 0.941 0.884
Na 0.205 0.682 0.800
Na 0.246 0.445 0.610
Tl 0.446 0.279 0.175
Tl 0.918 0.309 0.629
Tl 0.482 0.422 0.384
Tl 0.968 0.352 0.155
Tl 0.379 0.810 0.945
Tl 0.505 0.005 0.381
Tl 0.553 0.232 0.805
Ag 0.761 0.504 0.293
Ag 0.573 0.516 0.105
Ag 0.419 0.429 0.935
Ag 0.409 0.796 0.545
Ag 0.714 0.724 0.577
Ag 0.720 0.338 0.967
Ag 0.946 0.544 0.468
Hg 0.065 0.883 0.110
Hg 0.014 0.974 0.661
Hg 0.675 0.586 0.821
Hg 0.582 0.897 0.704
Hg 0.844 0.818 0.334
Hg 0.002 0.704 0.612
Hg 0.584 0.522 0.577
Hg 0.114 0.388 0.865
O 0.253 0.836 0.194
O 0.108 0.277 0.754
O 0.607 0.714 0.005
O 0.499 0.332 0.602
O 0.934 0.236 0.033
O 0.481 0.019 0.847
O 0.160 0.504 0.962
O 0.055 0.137 0.534
O 0.452 0.216 0.383
O 0.906 0.659 0.264
O 0.788 0.001 0.355
O 0.970 0.810 0.783
O 0.195 0.247 0.209
O 0.254 0.655 0.610
O 0.520 0.073 0.181
O 0.231 0.480 0.408
O 0.875 0.935 0.033
O 0.797 0.146 0.752
K has 3 to 5 O at 2.56–3.13 Å (uncounted ones from 3.12); Na has 3 or 4 O at 2.21–2.53 Å; Tl has 2 or 3 O at 2.18–2.48 Å; Ag has 0 to 2 O at 2.11–2.51 Å; Hg has 1 or 2 O at 1.98–2.78 Å (uncounted ones from 2.65); Tl–Ag contacts of 2.66–2.72 Å; Ag–Ag contacts of 2.73 Å; Ag–Hg contacts of 2.62 Å.

The relaxation of S32 on the coarser k-mesh, printed by the script:
step    energy/eV  volume/Å³  force/(eV/Å)  pressure/GPa  cycles
   1  -1116.68224   1047.659        0.2855          0.54      10
   2  -1116.63685   1026.824        0.2873         1.281      13
   3  -1116.77614   1046.511         0.101         0.121      12
   4  -1116.78871   1046.641        0.0779        -0.045      14
   5  -1116.79706   1046.387        0.0334        -0.023      14
   6  -1116.76012   1046.388        0.1247        -0.038      10
   7   -1116.7231    1025.58        0.1328         0.701      13
   8  -1116.78628   1044.336        0.0482        -0.006      13
   9  -1116.77049   1044.336        0.1642         0.013       8
  10  -1116.73047   1065.334        0.1528        -0.645      13
  11   -1116.8013   1045.301        0.0483         0.034      13
  12  -1116.80979   1044.812        0.0379          0.05      14
  13  -1116.81808   1044.654         0.101         0.009      15
  14  -1116.83147   1043.851        0.1044        -0.001      14
  15  -1116.84891   1042.298        0.1101        -0.009      15
  16  -1116.85706    1040.91        0.0826         0.044      13
  17  -1116.84704   1041.747        0.1788         0.017      14
  18  -1116.83027   1046.119        0.1734        -0.073      14
  19   -1116.8612   1042.064        0.0248         0.033      12
  20   -1116.7783   1042.064        0.1395         0.034      10
  21  -1116.73516   1021.353        0.1443         0.808      14
  22  -1116.81262   1040.929        0.0825         0.028      15
  23  -1116.81789   1039.635        0.1138         0.033      13
  24  -1116.82224   1040.001         0.041         0.009      14
  25   -1116.8231   1040.343        0.0151         0.022      15

VASP's OSZICAR for S32, on the final 3×3×2 k-mesh:
       N       E                     dE             d eps       ncg     rms          rms(c)
DAV:   1    -0.111701861437E+04   -0.11170E+04   -0.11327E+01  9910   0.162E+01    0.449E+00
DAV:   2    -0.111683364835E+04    0.18497E+00   -0.12017E+00 12350   0.635E+00    0.224E+00
DAV:   3    -0.111682755464E+04    0.60937E-02   -0.16262E-01 12450   0.226E+00    0.130E+00
DAV:   4    -0.111682357471E+04    0.39799E-02   -0.28886E-02 11980   0.798E-01    0.461E-01
DAV:   5    -0.111682296442E+04    0.61029E-03   -0.50598E-03 12050   0.331E-01    0.189E-01
DAV:   6    -0.111682287981E+04    0.84608E-04   -0.71480E-04 11810   0.161E-01    0.131E-01
DAV:   7    -0.111682274620E+04    0.13361E-03   -0.22137E-04 10160   0.644E-02    0.345E-02
DAV:   8    -0.111682273851E+04    0.76943E-05   -0.21415E-05  5820   0.327E-02
   1 F= -.11168227E+04 E0= -.11168227E+04  d E =-.100895E-96

Na2HgO2, as DFT relaxed it:
I4/mmm; a 3.347, b 3.347, c 13.242, α 90.0, β 90.0, γ 90.0
Na 4e 0.000 0.000 0.677
Hg 2a 0.000 0.000 0.000
O 4e 0.000 0.000 0.851
Na has 5 O at 2.30–2.40 Å; Hg has 2 O at 1.98 Å.

The relaxation of Na2HgO2 on the coarser k-mesh, printed by the script:
step  energy/eV  volume/Å³  force/(eV/Å)  pressure/GPa  cycles
   1   -73.0157     76.567        0.1333        -1.442       8
   2  -73.02547     75.045        0.1224        -0.499      12
   3  -73.02785     74.174        0.0039         0.153      12

VASP's OSZICAR for Na2HgO2, on the final 7×7×4 k-mesh:
       N       E                     dE             d eps       ncg     rms          rms(c)
DAV:   1    -0.730367700636E+02   -0.73037E+02   -0.76268E-01  4660   0.119E+01    0.135E+00
DAV:   2    -0.730283934913E+02    0.83766E-02   -0.53102E-02  6800   0.287E+00    0.761E-01
DAV:   3    -0.730263794518E+02    0.20140E-02   -0.45580E-03  6316   0.813E-01    0.212E-01
DAV:   4    -0.730259345898E+02    0.44486E-03   -0.39129E-04  6072   0.305E-01    0.367E-02
DAV:   5    -0.730258328689E+02    0.10172E-03   -0.41839E-05  6520   0.786E-02    0.160E-02
DAV:   6    -0.730257627722E+02    0.70097E-04   -0.37990E-06  4240   0.206E-02    0.756E-03
DAV:   7    -0.730257362096E+02    0.26563E-04   -0.14416E-06  3564   0.124E-02    0.188E-03
DAV:   8    -0.730257363989E+02   -0.18930E-06   -0.49586E-07  2868   0.103E-02
   1 F= -.73025736E+02 E0= -.73025736E+02  d E =-.114773E-48

NaTlO, as DFT relaxed it:
C2/m; a 11.673, b 3.421, c 5.933, α 90.0, β 111.3, γ 90.0
Na 4i 0.148 0.000 0.339
Tl 4i 0.114 0.500 0.825
O 4i 0.256 0.500 0.241
Na has 3 O at 2.32–2.33 Å; Tl has 3 O at 2.41–2.42 Å.

The relaxation of NaTlO on the coarser k-mesh, printed by the script:
step   energy/eV  volume/Å³  force/(eV/Å)  pressure/GPa  cycles
   1  -129.93325    113.088        0.0959        -0.346      10
   2   -129.9378     110.84        0.0935         0.275      11
   3  -129.94044    110.812        0.0317          0.02      12
   4  -129.94089    110.854        0.0302         -0.01      12
   5  -129.94295    110.933        0.0301        -0.069      12
   6  -129.94367    110.677        0.0275        -0.073      12
   7   -129.9444    110.336        0.0103          0.01      12

VASP's OSZICAR for NaTlO, on the final 7×4×4 k-mesh:
       N       E                     dE             d eps       ncg     rms          rms(c)
DAV:   1    -0.130011561126E+03   -0.13001E+03   -0.12126E+00  6876   0.123E+01    0.140E+00
DAV:   2    -0.129951960424E+03    0.59601E-01   -0.24536E-01  9432   0.444E+00    0.725E-01
DAV:   3    -0.129949053348E+03    0.29071E-02   -0.25041E-02  8396   0.168E+00    0.344E-01
DAV:   4    -0.129947592044E+03    0.14613E-02   -0.87492E-03  7536   0.918E-01    0.732E-02
DAV:   5    -0.129947453736E+03    0.13831E-03   -0.11093E-03  9008   0.398E-01    0.459E-02
DAV:   6    -0.129947345242E+03    0.10849E-03   -0.11546E-04  7360   0.114E-01    0.105E-02
DAV:   7    -0.129947294621E+03    0.50621E-04   -0.14805E-05  6584   0.304E-02    0.529E-03
DAV:   8    -0.129947277555E+03    0.17066E-04   -0.15155E-06  4072   0.169E-02    0.829E-04
DAV:   9    -0.129947279148E+03   -0.15925E-05   -0.39214E-07  3248   0.926E-03
   1 F= -.12994728E+03 E0= -.12994728E+03  d E =-.562877E-16

Na3TlO2, as DFT relaxed it:
Pnma; a 11.361, b 6.631, c 5.302, α 90.0, β 90.0, γ 90.0
Na 8d 0.666 0.001 0.749
Na 4c 0.924 0.250 0.746
Tl 4c 0.409 0.750 0.743
O 4c 0.243 0.750 0.489
O 4a 0.500 0.500 0.500
Na has 3 O at 2.27–2.34 Å; Tl has 3 O at 2.31–2.34 Å.

The relaxation of Na3TlO2 on the coarser k-mesh, printed by the script:
step   energy/eV  volume/Å³  force/(eV/Å)  pressure/GPa  cycles
   1  -326.61604    404.829        0.1211        -0.513      10
   2  -326.62315    396.785        0.1151         0.387      12
   3  -326.63397    399.409        0.0244         0.113      12

VASP's OSZICAR for Na3TlO2, on the final 5×4×2 k-mesh:
       N       E                     dE             d eps       ncg     rms          rms(c)
DAV:   1    -0.326686900808E+03   -0.32669E+03   -0.38803E+00  5304   0.141E+01    0.148E+00
DAV:   2    -0.326663906922E+03    0.22994E-01   -0.41818E-01  7416   0.512E+00    0.846E-01
DAV:   3    -0.326658143418E+03    0.57635E-02   -0.25805E-02  6376   0.132E+00    0.372E-01
DAV:   4    -0.326655580326E+03    0.25631E-02   -0.57328E-03  6664   0.496E-01    0.820E-02
DAV:   5    -0.326654870441E+03    0.70989E-03   -0.10215E-03  7128   0.218E-01    0.266E-02
DAV:   6    -0.326654730017E+03    0.14042E-03   -0.13069E-04  6744   0.949E-02    0.134E-02
DAV:   7    -0.326654637862E+03    0.92155E-04   -0.10823E-05  3472   0.317E-02    0.426E-03
DAV:   8    -0.326654583917E+03    0.53944E-04   -0.56877E-06  3056   0.242E-02    0.984E-04
DAV:   9    -0.326654583868E+03    0.48814E-07   -0.34496E-06  2808   0.169E-02
   1 F= -.32665458E+03 E0= -.32665458E+03  d E =-.223965E-94

K2Na3TlO4, as DFT relaxed it:
Pnnm; a 9.146, b 9.465, c 7.658, α 90.0, β 90.0, γ 90.0
K 4f 0.500 0.000 0.246
K 4g 0.262 0.750 0.500
Na 8h 0.516 0.652 0.251
Na 4g 0.240 0.914 0.000
Tl 4g 0.727 0.381 0.000
O 4g 0.046 0.278 0.500
O 8h 0.802 0.985 0.254
O 4g 0.441 0.222 0.500
K has 6 O at 2.74–3.19 Å; Na has 4 O at 2.19–2.46 Å; Tl has 4 O at 2.15–2.24 Å.

The relaxation of K2Na3TlO4 on the coarser k-mesh, printed by the script:
step   energy/eV  volume/Å³  force/(eV/Å)  pressure/GPa  cycles
   1  -461.82083    675.671         0.047        -0.791       9
   2  -461.85661    662.242        0.0419         0.165      17
   3  -461.86592    662.958        0.0163         0.056      13

VASP's OSZICAR for K2Na3TlO4, on the final 3×3×3 k-mesh:
       N       E                     dE             d eps       ncg     rms          rms(c)
DAV:   1    -0.461996133858E+03   -0.46200E+03   -0.64956E+00  4016   0.140E+01    0.344E+00
DAV:   2    -0.461887336713E+03    0.10880E+00   -0.62204E-01  5480   0.480E+00    0.137E+00
DAV:   3    -0.461882236390E+03    0.51003E-02   -0.61584E-02  5280   0.132E+00    0.837E-01
DAV:   4    -0.461878768067E+03    0.34683E-02   -0.13610E-02  5264   0.806E-01    0.344E-01
DAV:   5    -0.461877350265E+03    0.14178E-02   -0.40136E-03  5672   0.349E-01    0.194E-01
DAV:   6    -0.461877197666E+03    0.15260E-03   -0.62497E-04  4952   0.104E-01    0.114E-01
DAV:   7    -0.461876970818E+03    0.22685E-03   -0.37740E-04  4256   0.107E-01    0.307E-02
DAV:   8    -0.461876959532E+03    0.11287E-04   -0.51924E-05  3304   0.412E-02
   1 F= -.46187696E+03 E0= -.46187696E+03  d E =-.388711E-16

KTlO2, as DFT relaxed it:
R-3m; a 3.436, b 3.436, c 18.176, α 90.0, β 90.0, γ 120.0
K 3b 0.667 0.333 0.833
Tl 3a 0.000 0.000 0.000
O 6c 0.333 0.667 0.934
K has 6 O at 2.70 Å; Tl has 6 O at 2.32 Å.

The relaxation of KTlO2 on the coarser k-mesh, printed by the script:
step  energy/eV  volume/Å³  force/(eV/Å)  pressure/GPa  cycles
   1  -77.26533     62.829        0.0264        -1.082       7
   2  -77.26846     61.947        0.0017         0.049      10

VASP's OSZICAR for KTlO2, on the final 8×8×4 k-mesh:
       N       E                     dE             d eps       ncg     rms          rms(c)
DAV:   1    -0.772695827656E+02   -0.77270E+02   -0.73678E-01  4264   0.131E+01    0.111E+00
DAV:   2    -0.772691236426E+02    0.45912E-03   -0.61424E-02  6088   0.318E+00    0.497E-01
DAV:   3    -0.772688587802E+02    0.26486E-03   -0.33954E-03  5360   0.107E+00    0.253E-01
DAV:   4    -0.772690040745E+02   -0.14529E-03   -0.73137E-04  6184   0.390E-01    0.132E-01
DAV:   5    -0.772689948103E+02    0.92643E-05   -0.10059E-04  5304   0.201E-01    0.297E-02
DAV:   6    -0.772689960522E+02   -0.12419E-05   -0.68714E-06  5608   0.335E-02    0.119E-02
DAV:   7    -0.772689969894E+02   -0.93715E-06   -0.38286E-07  2968   0.132E-02
   1 F= -.77268997E+02 E0= -.77268997E+02  d E =-.129133E-92

KHg11, as DFT relaxed it:
Pm-3m; a 9.812, b 9.812, c 9.812, α 90.0, β 90.0, γ 90.0
K 3d 0.000 0.500 0.000
Hg 8g 0.154 0.154 0.846
Hg 12i 0.344 0.344 0.000
Hg 12j 0.265 0.265 0.500
Hg 1b 0.500 0.500 0.500
K has 20 neighbours at 3.68–4.01 Å; Hg has 9 to 12 neighbours at 3.02–4.01 Å (uncounted ones from 3.73).

The relaxation of KHg11 on the coarser k-mesh, printed by the script:
step    energy/eV  volume/Å³  force/(eV/Å)  pressure/GPa  cycles
   1  -1633.78683   1018.453        0.0414        -0.699      11
   2  -1633.85617    998.219        0.0504        -0.351      13
   3  -1633.91503    971.534        0.0219        -0.232      14
   4  -1633.92788    934.992        0.0757         0.413      13
   5  -1633.94344    952.782        0.0053        -0.032      17
   6  -1633.94691    944.664        0.0044         0.076      16

VASP's OSZICAR for KHg11, on the final 4×4×4 k-mesh:
       N       E                     dE             d eps       ncg     rms          rms(c)
DAV:   1    -0.163513047790E+04   -0.16351E+04   -0.93041E+00  9872   0.154E+01    0.447E+00
DAV:   2    -0.163493026076E+04    0.20022E+00   -0.12998E+00 12632   0.510E+00    0.225E+00
DAV:   3    -0.163491900801E+04    0.11253E-01   -0.23493E-01 12688   0.171E+00    0.783E-01
DAV:   4    -0.163491872215E+04    0.28586E-03   -0.19818E-02 10672   0.742E-01    0.396E-01
DAV:   5    -0.163491802210E+04    0.70005E-03   -0.24421E-03 13424   0.206E-01    0.196E-01
DAV:   6    -0.163491775597E+04    0.26612E-03   -0.97075E-04 10848   0.870E-02    0.103E-01
DAV:   7    -0.163491774079E+04    0.15186E-04   -0.10301E-04  8312   0.531E-02    0.168E-02
DAV:   8    -0.163491773652E+04    0.42640E-05   -0.11333E-05  4648   0.216E-02
   1 F= -.16349177E+04 E0= -.16349008E+04  d E =-.339029E-01

TlHg8, as DFT relaxed it:
I4/mmm; a 10.229, b 10.229, c 4.405, α 90.0, β 90.0, γ 90.0
Tl 2a 0.000 0.000 0.000
Hg 8h 0.172 0.828 0.500
Hg 8i 0.000 0.662 0.000
Tl has 12 neighbours at 3.32–3.45 Å; Hg has 12 neighbours at 3.16–3.52 Å.

The relaxation of TlHg8 on the coarser k-mesh, printed by the script:
step   energy/eV  volume/Å³  force/(eV/Å)  pressure/GPa  cycles
   1  -442.20096    246.378        0.0634        -1.613      10
   2  -442.24553    241.478        0.0595        -1.155      11
   3   -442.2916    229.501        0.0209         0.234      15
   4  -442.29411    230.468        0.0156         0.094      11
   5  -442.29989    230.884        0.0068          0.06      12
   6  -442.30742    230.805        0.0044         0.032      10
   7  -442.30563    230.457        0.0035         0.117      12

VASP's OSZICAR for TlHg8, on the final 8×5×5 k-mesh:
       N       E                     dE             d eps       ncg     rms          rms(c)
DAV:   1    -0.442366002836E+03   -0.44237E+03   -0.20751E+00 15628   0.152E+01    0.126E+00
DAV:   2    -0.442337274208E+03    0.28729E-01   -0.25506E-01 20386   0.445E+00    0.533E-01
DAV:   3    -0.442334328928E+03    0.29453E-02   -0.28527E-02 18768   0.108E+00    0.322E-01
DAV:   4    -0.442334188867E+03    0.14006E-03   -0.13930E-03 18274   0.376E-01    0.208E-01
DAV:   5    -0.442333987817E+03    0.20105E-03   -0.74008E-04 14966   0.168E-01    0.245E-02
DAV:   6    -0.442334009234E+03   -0.21418E-04   -0.59046E-05 17858   0.603E-02    0.229E-02
DAV:   7    -0.442334012888E+03   -0.36542E-05   -0.47388E-06  8820   0.176E-02    0.713E-03
DAV:   8    -0.442334017999E+03   -0.51105E-05   -0.10850E-06  7648   0.124E-02    0.145E-03
DAV:   9    -0.442334018365E+03   -0.36565E-06   -0.65334E-07  7352   0.848E-03
   1 F= -.44233402E+03 E0= -.44232852E+03  d E =-.109947E-01

AgHg12, as DFT relaxed it:
Im-3; a 8.528, b 8.528, c 8.528, α 90.0, β 90.0, γ 90.0
Ag 2a 0.000 0.000 0.000
Hg 24g 0.500 0.183 0.321
Ag has 12 neighbours at 3.11 Å; Hg has 11 neighbours at 3.06–3.32 Å.

The relaxation of AgHg12 on the coarser k-mesh, printed by the script:
step   energy/eV  volume/Å³  force/(eV/Å)  pressure/GPa  cycles
   1  -602.79601    322.918        0.0331        -1.222      10
   2  -602.83662    316.503        0.0347        -0.609      12
   3  -602.85417    309.247        0.0101         0.195      13
   4  -602.85459     310.14        0.0008         0.095      14

VASP's OSZICAR for AgHg12, on the final 6×6×6 k-mesh:
       N       E                     dE             d eps       ncg     rms          rms(c)
DAV:   1    -0.602915908011E+03   -0.60292E+03   -0.33486E+00  7016   0.152E+01    0.184E+00
DAV:   2    -0.602853453931E+03    0.62454E-01   -0.38537E-01  8504   0.449E+00    0.838E-01
DAV:   3    -0.602849088139E+03    0.43658E-02   -0.41385E-02  8056   0.102E+00    0.507E-01
DAV:   4    -0.602848640855E+03    0.44728E-03   -0.23610E-03  7240   0.452E-01    0.301E-01
DAV:   5    -0.602848317497E+03    0.32336E-03   -0.10356E-03  7248   0.161E-01    0.380E-02
DAV:   6    -0.602848357080E+03   -0.39584E-04   -0.80808E-05  7544   0.572E-02    0.322E-02
DAV:   7    -0.602848368741E+03   -0.11661E-04   -0.60289E-06  3808   0.161E-02    0.120E-02
DAV:   8    -0.602848379267E+03   -0.10526E-04   -0.32675E-06  3408   0.130E-02    0.130E-03
DAV:   9    -0.602848379249E+03    0.17724E-07   -0.11706E-06  3232   0.917E-03
   1 F= -.60284838E+03 E0= -.60284020E+03  d E =-.163674E-01
